# An interface by DFT for S1: TiRe6Si2O18

Its self-consistent runs, the preliminary ones and those for corrections included. Energies and band edges depend on the cutoff and k-points, and different programs and functionals share no zero. A gap that is reported also takes in k-points off these meshes
| Program | Functional | Cutoff (eV) | Cell | Å³/atom | k-points | Energy (eV) | Band edges on its mesh (eV) | Pressure (GPa) | Largest force (eV/Å) |
| --- | --- | --- | --- | --- | --- | --- | --- | --- | --- |
| Our DFT code | r2scan | 500 | Ti1Re6Si2O18 | 9.521 | 9 | −79310.95365 | 14.2025 14.6219 | 1.288 | 0.0601 |
| Our DFT code | r2scan | 500 | Ti1Re6Si2O18 | 9.564 | 18 | −79310.95882 | 14.2746 14.4635 | 0.000 | 0.0020 |
| Our DFT code | r2scan | 500 | Ti1Re6Si2O18 | 9.564 | 35 | −79310.95908 | 14.2745 14.4639 | −0.001 | 0.0034 |
| Our DFT code | r2scan | 500 | Ti1Re6Si2O18 | 9.564 | 25 | −79310.95907 | 14.2554 14.4773 | −0.001 | 0.0034 |
| Our DFT code | r2scan | 500 | Al1 | 16.241 | 29 | −540.40094 |  | −1.466 | 0.0000 |
| Our DFT code | r2scan | 500 | Al1 | 15.899 | 172 | −540.41248 |  | 0.001 | 0.0000 |
| Our DFT code | r2scan | 500 | Al1 | 15.913 | 364 | −540.41011 |  | 0.000 | 0.0000 |
| Our DFT code | r2scan | 500 | Ti2O36Re12Si4 | 19.642 | 6 | −158610.14338 | 5.3221 5.3716 | 0.718 | 0.0163 |
| Our DFT code | r2scan | 500 | Ti2O36Re12Si4 | 19.642 | 15 | −158610.14443 | 5.2701 5.3312 | 0.698 | 0.0079 |
| Our DFT code | r2scan | 500 | Ti2O36Re12Si4 | 19.642 | 28 | −158610.14412 | 5.2784 5.3307 | 0.698 | 0.0081 |
| Our DFT code | r2scan | 500 | Ti2Re12Si4O36 | 9.564 | 124 | −158621.91804 | 14.2672 14.4712 | −0.001 | 0.0123 |
| Our DFT code | r2scan | 500 | Al5 | 31.949 | 21 | −2701.23029 |  | −1.142 | 0.0045 |
| Our DFT code | r2scan | 500 | Al5 | 31.949 | 44 | −2701.24381 |  | −1.179 | 0.0195 |
| Our DFT code | r2scan | 500 | Al1 | 15.913 | 3051 | −540.41135 |  | 0.013 | 0.0000 |
| Our DFT code | r2scan | 500 | Al5 | 28.556 | 24 | −2701.07734 |  | 4.260 | 0.0043 |
| Our DFT code | r2scan | 500 | Ti2O36Re12Si4Al30 | 17.537 | 12 | −174821.79018 |  | 2.088 | 0.3518 |
| Our DFT code | r2scan | 500 | Ti2O36Re12Si4Al30 | 17.537 | 24 | −174821.81873 |  | 2.094 | 0.3531 |
| Our DFT code | r2scan | 500 | Ti2O36Re12Si4 | 27.281 | 24 | −158610.14419 | 2.9686 3.0203 | 0.502 | 0.0082 |
| Our DFT code | r2scan | 500 | Al30 | 49.105 | 24 | −16206.35087 |  | 2.485 | 0.0283 |
